# A pull to the peak of the stress for S2: TlPPo3

Its self-consistent runs, the preliminary ones and those for corrections included. Energies and band edges depend on the program, functional, cutoff and k-points
| Program | Functional | Cutoff (eV) | Cell | Å³/atom | k-points | Energy (eV) | Pressure (GPa) | Largest force (eV/Å) |
| --- | --- | --- | --- | --- | --- | --- | --- | --- |
| Our DFT code | r2scan+rvv10 | 500 | Tl8P8Po24 | 34.294 | 19 | −503358.79270 | −0.962 | 0.0081 |
| Our DFT code | r2scan+rvv10 | 500 | Tl8P8Po24 | 34.174 | 19 | −503358.73245 | −0.009 | 0.0045 |
| Our DFT code | r2scan+rvv10 | 500 | Tl8P8Po24 | 34.197 | 38 | −503358.75510 | 0.000 | 0.0048 |
| Our DFT code | r2scan+rvv10 | 500 | Tl8P8Po24 | 34.346 | 31 | −503358.70424 | −0.078 | 0.0014 |
| Our DFT code | r2scan+rvv10 | 500 | Tl8P8Po24 | 34.690 | 31 | −503358.68365 | −0.468 | 0.0019 |
| Our DFT code | r2scan+rvv10 | 500 | Tl8P8Po24 | 34.690 | 31 | −503358.68779 | −0.334 | 0.0019 |
| Our DFT code | r2scan+rvv10 | 500 | Tl8P8Po24 | 34.344 | 31 | −503358.69122 | −0.037 | 0.0008 |
| Our DFT code | r2scan+rvv10 | 500 | Tl8P8Po24 | 34.344 | 31 | −503358.70621 | −0.109 | 0.0019 |
| Our DFT code | r2scan+rvv10 | 500 | Tl8P8Po24 | 34.344 | 31 | −503358.68328 | −0.042 | 0.0014 |
| Our DFT code | r2scan+rvv10 | 500 | Tl8P8Po24 | 34.338 | 31 | −503358.71227 | −0.109 | 0.0013 |
| Our DFT code | r2scan+rvv10 | 500 | Tl8P8Po24 | 34.344 | 31 | −503358.71220 | −0.113 | 0.0023 |
| Our DFT code | r2scan+rvv10 | 500 | Tl8P8Po24 | 34.741 | 31 | −503358.52081 | −0.452 | 0.0019 |
| Our DFT code | r2scan+rvv10 | 500 | Tl8P8Po24 | 34.720 | 31 | −503358.53768 | −0.372 | 0.0008 |
| Our DFT code | r2scan+rvv10 | 500 | Tl8P8Po24 | 34.691 | 31 | −503358.53935 | −0.350 | 0.0019 |
| Our DFT code | r2scan+rvv10 | 500 | Tl8P8Po24 | 34.689 | 31 | −503358.53969 | −0.347 | 0.0021 |
| Our DFT code | r2scan+rvv10 | 500 | Tl8P8Po24 | 35.034 | 31 | −503358.27934 | −0.583 | 0.0128 |
| Our DFT code | r2scan+rvv10 | 500 | Tl8P8Po24 | 35.034 | 31 | −503358.28045 | −0.591 | 0.0012 |
| Our DFT code | r2scan+rvv10 | 500 | Tl8P8Po24 | 34.708 | 31 | −503358.39539 | −0.403 | 0.0016 |
| Our DFT code | r2scan+rvv10 | 500 | Tl8P8Po24 | 34.422 | 31 | −503358.61693 | −0.206 | 0.0025 |
| Our DFT code | r2scan+rvv10 | 500 | Tl8P8Po24 | 34.046 | 31 | −503358.65867 | 0.080 | 0.0016 |
| Our DFT code | r2scan+rvv10 | 500 | Tl8P8Po24 | 34.233 | 31 | −503358.67250 | −0.017 | 0.0020 |
| Our DFT code | r2scan+rvv10 | 500 | Tl8P8Po24 | 34.205 | 31 | −503358.67409 | −0.007 | 0.0024 |
| Our DFT code | r2scan+rvv10 | 500 | Tl8P8Po24 | 34.183 | 31 | −503358.67456 | 0.012 | 0.0014 |
